# A search for the first reaction for F1-1: GdTc4Pt12

Its self-consistent runs, the preliminary ones and those for corrections included. Energies and band edges depend on the cutoff and k-points, and different programs and functionals share no zero
| Program | Functional | Cutoff (eV) | Cell | Å³/atom | k-points | Energy (eV) | Pressure (GPa) | Largest force (eV/Å) |
| --- | --- | --- | --- | --- | --- | --- | --- | --- |
| VASP | r2scan+rvv10 (spin) | 500 | Gd1Pt5 | 18.215 | 12 | −299.88495 |  | 0.0000 |
| VASP | r2scan+rvv10 (spin) | 600 | Gd1Pt5 | 17.946 | 12 | −299.96519 | 0.220 | 0.0000 |
| VASP | r2scan+rvv10 (spin) | 500 | Gd2Pt10 | 17.946 | 34 | −599.70750 |  | 0.0031 |
| VASP | r2scan+rvv10 (spin) | 500 | Gd1Pt5 | 17.946 | 35 | −299.85609 |  | 0.0000 |
| VASP | r2scan+rvv10 (spin) | 500 | Gd1Pt5 | 17.946 | 28 | −299.83981 |  | 0.0000 |
| VASP | r2scan+rvv10 (spin) | 500 | Gd2Pt10 | 17.946 | 21 | −599.70807 |  | 0.0000 |
| VASP | r2scan+rvv10 (spin) | 600 | Gd1Pt5 | 17.946 | 50 | −299.90955 | 0.359 | 0.0000 |
| VASP | r2scan+rvv10 (spin) | 600 | Gd1Pt5 | 17.963 | 50 | −299.91306 | 0.025 | 0.0000 |
| VASP | r2scan+rvv10 (spin) | 500 | Tc1Pt3 | 15.021 | 18 | −179.73730 |  | 0.1323 |
| VASP | r2scan+rvv10 | 600 | Tc1Pt3 | 14.784 | 24 | −179.84407 | −0.025 | 0.0014 |
| VASP | r2scan+rvv10 (spin) | 500 | Tc1Pt3 | 14.784 | 50 | −179.84529 |  | 0.0401 |
| VASP | r2scan+rvv10 | 500 | Tc1Pt3 | 14.784 | 50 | −179.84529 |  | 0.0417 |
| VASP | r2scan+rvv10 | 600 | Tc1Pt3 | 14.784 | 192 | −179.86827 | 0.025 | 0.0166 |
| VASP | r2scan+rvv10 (spin) | 500 | Pt5Tc4 | 14.800 | 12 | −361.22052 |  | 0.9284 |
| VASP | r2scan+rvv10 | 600 | Pt5Tc4 | 14.583 | 20 | −361.34827 | −0.032 | 0.0052 |
| VASP | r2scan+rvv10 (spin) | 500 | Pt5Tc4 | 14.583 | 44 | −361.23861 |  | 0.0631 |
| VASP | r2scan+rvv10 | 500 | Pt5Tc4 | 14.583 | 44 | −361.23861 |  | 0.0631 |
| VASP | r2scan+rvv10 | 600 | Pt5Tc4 | 14.583 | 72 | −361.30561 | 0.133 | 0.1099 |
| VASP | r2scan+rvv10 (spin) | 500 | Tc1Pt2 | 14.916 | 18 | −128.69192 |  | 0.0397 |
| VASP | r2scan+rvv10 | 600 | Tc1Pt2 | 14.681 | 30 | −128.67979 | 0.018 | 0.0009 |
| VASP | r2scan+rvv10 (spin) | 500 | Tc1Pt2 | 14.681 | 60 | −128.65950 |  | 0.0625 |
| VASP | r2scan+rvv10 | 500 | Tc1Pt2 | 14.681 | 60 | −128.65950 |  | 0.0643 |
| VASP | r2scan+rvv10 | 600 | Tc1Pt2 | 14.681 | 212 | −128.70064 | 0.130 | 0.0481 |
| VASP | r2scan+rvv10 (spin) | 500 | Tc6Pt2 | 14.521 | 12 | −260.17511 |  | 0.6329 |
| VASP | r2scan+rvv10 | 600 | Tc6Pt2 | 14.286 | 12 | −260.33914 | −0.061 | 0.0029 |
| VASP | r2scan+rvv10 (spin) | 500 | Tc6Pt2 | 14.286 | 35 | −260.33245 |  | 0.1320 |
| VASP | r2scan+rvv10 | 500 | Tc6Pt2 | 14.286 | 35 | −260.33245 |  | 0.1301 |
| VASP | r2scan+rvv10 | 600 | Tc6Pt2 | 14.286 | 40 | −260.34884 | −0.193 | 0.1962 |
| VASP | r2scan+rvv10 | 600 | Tc6Pt2 | 14.245 | 40 | −260.35507 | 0.167 | 0.0241 |
| VASP | r2scan+rvv10 | 600 | C1O2 | 650.000 | 1 | −25.19194 | −0.000 | 0.0065 |
| VASP | r2scan+rvv10 | 600 | C1O2 | 650.000 | 1 | −25.19194 | −0.000 | 0.0066 |
| VASP | r2scan+rvv10 (spin) | 500 | C4O8 | 17.268 | 4 | −101.83379 |  | 0.3835 |
| VASP | r2scan+rvv10 | 600 | C4O8 | 13.412 | 4 | −102.13508 | −0.073 | 0.0234 |
| VASP | r2scan+rvv10 | 600 | C4O8 | 13.446 | 4 | −102.13466 | −0.009 | 0.0006 |
| VASP | r2scan+rvv10 | 600 | C4O8 | 13.446 | 15 | −102.13500 | −0.185 | 0.0004 |
| VASP | r2scan+rvv10 (spin) | 500 | C4O8 | 14.733 | 6 | −102.00402 |  | 0.3249 |
| VASP | r2scan+rvv10 | 600 | C4O8 | 13.441 | 4 | −102.13432 | −0.038 | 0.0099 |
| VASP | r2scan+rvv10 | 600 | C4O8 | 13.441 | 15 | −102.13514 | −0.208 | 0.0097 |
| VASP | r2scan+rvv10 (spin) | 500 | C2O4 | 14.759 | 18 | −50.96311 |  | 0.3321 |
| VASP | r2scan+rvv10 | 600 | C2O4 | 13.429 | 15 | −51.01568 | −0.078 | 0.0307 |
| VASP | r2scan+rvv10 | 600 | C2O4 | 13.429 | 60 | −51.01582 | −0.233 | 0.0301 |
| VASP | r2scan+rvv10 (spin) | 500 | Gd16O24 | 15.739 | 3 | −933.74197 |  | 0.0212 |
| VASP | r2scan+rvv10 (spin) | 600 | Gd16O24 | 15.595 | 3 | −933.85961 | 0.123 | 0.0023 |
| VASP | r2scan+rvv10 (spin) | 500 | Gd16O24 | 15.595 | 3 | −933.79387 |  | 0.0079 |
| VASP | r2scan+rvv10 (spin) | 500 | Gd16O24 | 15.595 | 3 | −933.73387 |  | 0.0019 |
| VASP | r2scan+rvv10 (spin) | 500 | Gd16O24 | 15.595 | 5 | −933.81803 |  | 0.0108 |
| VASP | r2scan+rvv10 (spin) | 600 | Gd16O24 | 15.595 | 11 | −933.94820 | −0.042 | 0.0122 |
| VASP | r2scan+rvv10 (spin) | 500 | Gd4C2O10 | 12.647 | 9 | −287.12046 |  | 0.2593 |
| VASP | r2scan+rvv10 (spin) | 600 | Gd4C2O10 | 12.506 | 7 | −287.21515 | 0.010 | 0.0098 |
| VASP | r2scan+rvv10 (spin) | 500 | Gd4C2O10 | 12.506 | 9 | −287.14403 |  | 0.0564 |
| VASP | r2scan+rvv10 (spin) | 500 | Gd4C2O10 | 12.506 | 9 | −287.13124 |  | 0.0580 |
| VASP | r2scan+rvv10 (spin) | 500 | Gd4C2O10 | 12.506 | 9 | −287.13234 |  | 0.0577 |
| VASP | r2scan+rvv10 (spin) | 500 | Gd8C4O20 | 12.506 | 6 | −574.28728 |  | 0.0558 |
| VASP | r2scan+rvv10 (spin) | 600 | Gd4C2O10 | 12.506 | 34 | −287.22947 | −0.001 | 0.0101 |
| VASP | r2scan+rvv10 (spin) | 500 | Pt7Tc2 | 15.079 | 13 | −410.72667 |  | 0.2616 |
| VASP | r2scan+rvv10 | 600 | Pt7Tc2 | 14.866 | 23 | −410.90427 | −0.017 | 0.0020 |
| VASP | r2scan+rvv10 (spin) | 500 | Pt7Tc2 | 14.866 | 58 | −410.79029 |  | 0.0381 |
| VASP | r2scan+rvv10 | 500 | Pt7Tc2 | 14.866 | 58 | −410.79029 |  | 0.0374 |
| VASP | r2scan+rvv10 | 600 | Pt7Tc2 | 14.866 | 102 | −410.83978 | 0.117 | 0.0520 |
